# A search under pressure: Na4Tl2Zn12Ag3Hg3Au36

DFT here is VASP in r²SCAN+rVV10.

Tl at 15 GPa, as DFT relaxed it:
Fm-3m; a 4.525, b 4.525, c 4.525, α 90.0, β 90.0, γ 90.0
Tl 4b 0.500 0.000 0.000
Tl has 12 neighbours at 3.20 Å.

VASP's OSZICAR for Tl at 15 GPa, and the stress from its OUTCAR, to which the script adds a correction for the finite basis (the Pulay stress):
       N       E                     dE             d eps       ncg     rms          rms(c)
DAV:   1    -0.524003864564E+02   -0.52400E+02   -0.20285E-01  5760   0.104E+01    0.618E-01
DAV:   2    -0.523847359729E+02    0.15650E-01   -0.18678E-02  5664   0.328E+00    0.186E-01
DAV:   3    -0.523838234586E+02    0.91251E-03   -0.29398E-03  5792   0.123E+00    0.582E-02
DAV:   4    -0.523838701964E+02   -0.46738E-04   -0.19361E-04  5088   0.113E-01    0.618E-03
DAV:   5    -0.523838735011E+02   -0.33047E-05   -0.40389E-06  5384   0.226E-02    0.222E-03
DAV:   6    -0.523838766860E+02   -0.31849E-05   -0.74200E-07  4632   0.781E-03    0.388E-04
DAV:   7    -0.523838769331E+02   -0.24705E-06   -0.13766E-08  2896   0.110E-03
   1 F= -.52383877E+02 E0= -.52382253E+02  d E =-.324876E-02
  in kB     147.05787   147.05787   147.05787    -0.00000    -0.00000     0.00000
  external pressure =      147.06 kB  Pullay stress =        0.00 kB

Zn3Au5 at 15 GPa, as DFT relaxed it:
Ibam; a 5.359, b 10.710, c 32.819, α 90.0, β 90.0, γ 90.0
Zn 16k 0.778 0.144 0.312
Zn 16k 0.705 0.361 0.436
Zn 8i 0.000 0.500 0.376
Zn 4d 0.500 0.000 0.500
Zn 4b 0.500 0.000 0.250
Au 16k 0.989 0.258 0.375
Au 16k 0.707 0.106 0.439
Au 16k 0.721 0.101 0.187
Au 8j 0.942 0.261 0.500
Au 8h 0.000 0.000 0.376
Au 8g 0.000 0.259 0.250
Au 4c 0.000 0.000 0.500
Au 4a 0.000 0.000 0.250
Zn has 8 or 10 Au at 2.56–2.86 Å; Au–Au contacts of 2.68–3.06 Å.

VASP's OSZICAR for Zn3Au5 at 15 GPa, and the stress from its OUTCAR, to which the script adds a correction for the finite basis (the Pulay stress):
       N       E                     dE             d eps       ncg     rms          rms(c)
DAV:   1    -0.219067636307E+04   -0.21907E+04   -0.25206E+01 43185   0.332E+01    0.214E+01
DAV:   2    -0.218982330326E+04    0.85306E+00   -0.47803E+00 46215   0.285E+01    0.148E+01
DAV:   3    -0.219000104792E+04   -0.17774E+00   -0.17531E+00 44010   0.305E+01    0.421E+00
DAV:   4    -0.218988869934E+04    0.11235E+00   -0.69745E-01 45225   0.248E+01    0.121E+00
DAV:   5    -0.218987194013E+04    0.16759E-01   -0.24635E-01 46515   0.663E+00    0.945E-01
DAV:   6    -0.218987449888E+04   -0.25587E-02   -0.12983E-01 38610   0.438E+00    0.568E-01
DAV:   7    -0.218987689331E+04   -0.23944E-02   -0.62362E-02 38730   0.476E+00    0.446E-01
DAV:   8    -0.218987711635E+04   -0.22304E-03   -0.18944E-02 42810   0.222E+00    0.247E-01
DAV:   9    -0.218987731258E+04   -0.19623E-03   -0.47040E-03 35940   0.781E-01    0.175E-01
DAV:  10    -0.218987749861E+04   -0.18603E-03   -0.38686E-03 29535   0.574E-01    0.713E-02
DAV:  11    -0.218987747553E+04    0.23075E-04   -0.77392E-04 27390   0.380E-01    0.388E-02
DAV:  12    -0.218987748183E+04   -0.62975E-05   -0.26388E-04 23895   0.182E-01    0.327E-02
DAV:  13    -0.218987744323E+04    0.38605E-04   -0.12872E-04 22530   0.199E-01    0.153E-02
DAV:  14    -0.218987743714E+04    0.60889E-05   -0.23368E-05 15720   0.670E-02
   1 F= -.21898774E+04 E0= -.21898538E+04  d E =-.472530E-01
  in kB     139.75699   154.30762   148.65181    -0.00000     0.00000     0.00000
  external pressure =      147.57 kB  Pullay stress =        0.00 kB

ZnAgAu2 at 15 GPa, as DFT relaxed it:
P4/mmm; a 2.892, b 2.892, c 7.132, α 90.0, β 90.0, γ 90.0
Zn 1d 0.500 0.500 0.500
Ag 1c 0.500 0.500 0.000
Au 2g 0.000 0.000 0.271
Zn has 8 Au at 2.62 Å; Ag has 8 Au at 2.81 Å; Au–Au contacts of 2.89 Å.

VASP's OSZICAR for ZnAgAu2 at 15 GPa, and the stress from its OUTCAR, to which the script adds a correction for the finite basis (the Pulay stress):
       N       E                     dE             d eps       ncg     rms          rms(c)
DAV:   1    -0.126606698437E+03   -0.12661E+03   -0.16765E+00 10576   0.380E+01    0.508E+00
DAV:   2    -0.126535849397E+03    0.70849E-01   -0.37957E-01 10040   0.266E+01    0.344E+00
DAV:   3    -0.126539423419E+03   -0.35740E-02   -0.64666E-02 10496   0.111E+01    0.137E+00
DAV:   4    -0.126538445691E+03    0.97773E-03   -0.27165E-02 11088   0.647E+00    0.180E-01
DAV:   5    -0.126538436726E+03    0.89643E-05   -0.32270E-03 11768   0.112E+00    0.703E-02
DAV:   6    -0.126538459101E+03   -0.22375E-04   -0.36665E-04 12016   0.192E-01    0.405E-02
DAV:   7    -0.126538437476E+03    0.21626E-04   -0.31230E-05 10280   0.901E-02    0.107E-02
DAV:   8    -0.126538434240E+03    0.32358E-05   -0.62661E-06  6992   0.945E-02    0.200E-03
DAV:   9    -0.126538434981E+03   -0.74087E-06   -0.65776E-07  4240   0.169E-02
   1 F= -.12653843E+03 E0= -.12653643E+03  d E =-.400911E-02
  in kB     147.51197   147.51197   150.52971     0.00000     0.00000     0.00000
  external pressure =      148.52 kB  Pullay stress =        0.00 kB

ZnAu3 at 15 GPa, as DFT relaxed it:
Cmce; a 16.081, b 5.497, c 5.486, α 90.0, β 90.0, γ 90.0
Zn 8d 0.364 0.500 0.000
Au 8f 0.500 0.682 0.183
Au 8d 0.120 0.000 0.500
Au 8e 0.250 0.747 0.750
Zn has 10 Au at 2.61–2.76 Å; Au–Au contacts of 2.74–2.87 Å.

VASP's OSZICAR for ZnAu3 at 15 GPa, and the stress from its OUTCAR, to which the script adds a correction for the finite basis (the Pulay stress):
       N       E                     dE             d eps       ncg     rms          rms(c)
DAV:   1    -0.628895498862E+03   -0.62890E+03   -0.71221E+00 31392   0.454E+01    0.132E+01
DAV:   2    -0.628677153261E+03    0.21835E+00   -0.16344E+00 34536   0.309E+01    0.892E+00
DAV:   3    -0.628693964020E+03   -0.16811E-01   -0.24735E-01 34176   0.134E+01    0.171E+00
DAV:   4    -0.628689264131E+03    0.46999E-02   -0.12598E-01 30400   0.875E+00    0.522E-01
DAV:   5    -0.628689707380E+03   -0.44325E-03   -0.38469E-02 35120   0.271E+00    0.441E-01
DAV:   6    -0.628690078857E+03   -0.37148E-03   -0.30912E-03 32688   0.477E-01    0.610E-01
DAV:   7    -0.628689794685E+03    0.28417E-03   -0.11659E-03 22264   0.790E-01    0.418E-01
DAV:   8    -0.628689694314E+03    0.10037E-03   -0.55884E-04 31608   0.255E-01    0.185E-01
DAV:   9    -0.628689694122E+03    0.19233E-06   -0.66949E-05 19176   0.115E-01    0.137E-01
DAV:  10    -0.628689667024E+03    0.27098E-04   -0.44511E-05 16952   0.197E-01    0.108E-01
DAV:  11    -0.628689664937E+03    0.20874E-05   -0.11541E-05 14352   0.623E-02
   1 F= -.62868966E+03 E0= -.62868330E+03  d E =-.127321E-01
  in kB     160.15737   138.37788   142.21319    -0.00000     0.00000     0.00000
  external pressure =      146.92 kB  Pullay stress =        0.00 kB

NaHg3 at 15 GPa, as DFT relaxed it:
P63/mmc; a 5.973, b 5.973, c 4.773, α 90.0, β 90.0, γ 120.0
Na 2c 0.667 0.333 0.750
Hg 6h 0.831 0.169 0.250
Na has 12 neighbours at 2.93–2.99 Å; Hg has 12 neighbours at 2.93–3.02 Å.

VASP's OSZICAR for NaHg3 at 15 GPa, and the stress from its OUTCAR, to which the script adds a correction for the finite basis (the Pulay stress):
       N       E                     dE             d eps       ncg     rms          rms(c)
DAV:   1    -0.299152172840E+03   -0.29915E+03   -0.14632E+00  6816   0.128E+01    0.383E+00
DAV:   2    -0.299138868256E+03    0.13305E-01   -0.17381E-01  7968   0.378E+00    0.201E+00
DAV:   3    -0.299136894442E+03    0.19738E-02   -0.20687E-02  7608   0.997E-01    0.522E-01
DAV:   4    -0.299136354701E+03    0.53974E-03   -0.22409E-03  6792   0.606E-01    0.766E-02
DAV:   5    -0.299136362701E+03   -0.80004E-05   -0.12668E-04  7120   0.955E-02    0.569E-02
DAV:   6    -0.299136304807E+03    0.57894E-04   -0.17696E-05  5464   0.289E-02    0.104E-02
DAV:   7    -0.299136314781E+03   -0.99740E-05   -0.21305E-06  3424   0.174E-02    0.483E-03
DAV:   8    -0.299136314286E+03    0.49564E-06   -0.12700E-06  3312   0.923E-03
   1 F= -.29913631E+03 E0= -.29913240E+03  d E =-.783398E-02
  in kB     147.57502   147.57502   148.18480     0.00000     0.00000     0.00000
  external pressure =      147.78 kB  Pullay stress =        0.00 kB

NaAu2 at 15 GPa, as DFT relaxed it:
C2/m; a 9.157, b 4.019, c 5.584, α 90.0, β 113.1, γ 90.0
Na 4i 0.668 0.000 0.836
Au 2c 0.000 0.000 0.500
Au 4i 0.666 0.000 0.334
Au 2a 0.000 0.000 0.000
Na has 10 Au at 2.77–2.90 Å; Au–Au contacts of 2.76–2.88 Å.

VASP's OSZICAR for NaAu2 at 15 GPa, and the stress from its OUTCAR, to which the script adds a correction for the finite basis (the Pulay stress):
       N       E                     dE             d eps       ncg     rms          rms(c)
DAV:   1    -0.205221448559E+03   -0.20522E+03   -0.19578E+00 43470   0.155E+01    0.609E+00
DAV:   2    -0.205179564301E+03    0.41884E-01   -0.15720E-01 52232   0.554E+00    0.454E+00
DAV:   3    -0.205178233771E+03    0.13305E-02   -0.38902E-02 54472   0.189E+00    0.636E-01
DAV:   4    -0.205176683790E+03    0.15500E-02   -0.84614E-03 51088   0.139E+00    0.938E-02
DAV:   5    -0.205176684690E+03   -0.89994E-06   -0.42175E-04 50964   0.324E-01    0.318E-02
DAV:   6    -0.205176695868E+03   -0.11178E-04   -0.22697E-05 45560   0.656E-02    0.125E-02
DAV:   7    -0.205176699836E+03   -0.39685E-05   -0.19479E-06 23510   0.214E-02    0.272E-03
DAV:   8    -0.205176700275E+03   -0.43838E-06   -0.88809E-07 22238   0.184E-02
   1 F= -.20517670E+03 E0= -.20517351E+03  d E =-.638374E-02
  in kB     150.36843   147.76347   147.07681    -0.00000    -0.00000     0.68925
  external pressure =      148.40 kB  Pullay stress =        0.00 kB
